# Self-consistent phonons for S1: MnAg2B12O21

Its self-consistent runs, the preliminary ones and those for corrections included. Energies and band edges depend on the cutoff and k-points, and different programs and functionals share no zero. A gap that is reported also takes in k-points off these meshes
| Program | Functional | Cutoff (eV) | Cell | Å³/atom | k-points | Energy (eV) | Band edges on its mesh (eV) | Pressure (GPa) | Largest force (eV/Å) |
| --- | --- | --- | --- | --- | --- | --- | --- | --- | --- |
| Our DFT code | r2scan+rvv10 (spin) | 500 | Ag2Mn1B12O21 | 10.024 | 11 | −32945.88256 | 5.1412 6.0162 | 0.127 | 0.0913 |
| Our DFT code | r2scan+rvv10 (spin) | 500 | Ag2Mn1B12O21 | 10.034 | 13 | −32945.88409 | 5.1227 6.0142 | −0.008 | 0.0068 |
| Our DFT code | r2scan+rvv10 (spin) | 500 | Ag2Mn1B12O21 | 10.034 | 26 | −32945.88408 | 5.1128 6.0142 | −0.008 | 0.0069 |
| Our DFT code | r2scan+rvv10 (spin) | 500 | Ag2Mn1B12O21 | 10.034 | 36 | −32945.88403 | 5.1184 6.0194 | −0.008 | 0.0069 |
| Our DFT code | r2scan+rvv10 (spin) | 500 | Ag4Mn2B24O42 | 10.141 | 18 | −65885.56083 |  | 0.098 | 8.8245 |
| Our DFT code | r2scan+rvv10 (spin) | 500 | Ag4Mn2B24O42 | 10.141 | 18 | −65886.18269 |  | −0.572 | 5.2813 |
| Our DFT code | r2scan+rvv10 (spin) | 500 | Ag4Mn2B24O42 | 10.141 | 18 | −65886.37964 |  | −0.249 | 9.6489 |
| Our DFT code | r2scan+rvv10 (spin) | 500 | Ag4Mn2B24O42 | 10.141 | 18 | −65885.29088 |  | 0.390 | 5.8813 |
| Our DFT code | r2scan+rvv10 (spin) | 500 | Ag4Mn2B24O42 | 10.141 | 18 | −65886.04739 |  | −2.078 | 4.3014 |
| Our DFT code | r2scan+rvv10 (spin) | 500 | Ag4Mn2B24O42 | 10.141 | 18 | −65886.56358 |  | 1.219 | 6.0567 |
| Our DFT code | r2scan+rvv10 (spin) | 500 | Ag4Mn2B24O42 | 10.141 | 18 | −65887.11049 |  | −0.949 | 4.3957 |
| Our DFT code | r2scan+rvv10 (spin) | 500 | Ag4Mn2B24O42 | 10.141 | 18 | −65885.48884 |  | 0.107 | 7.4553 |
| Our DFT code | r2scan+rvv10 (spin) | 500 | Ag4Mn2B24O42 | 10.141 | 18 | −65886.19321 |  | 0.319 | 4.8896 |
| Our DFT code | r2scan+rvv10 (spin) | 500 | Ag4Mn2B24O42 | 10.141 | 18 | −65885.60037 |  | −1.145 | 11.0337 |
| Our DFT code | r2scan+rvv10 (spin) | 500 | Ag4Mn2B24O42 | 10.141 | 18 | −65885.73263 |  | −1.065 | 5.1542 |
| Our DFT code | r2scan+rvv10 (spin) | 500 | Ag4Mn2B24O42 | 10.141 | 18 | −65885.61184 |  | −1.936 | 7.6935 |
| Our DFT code | r2scan+rvv10 (spin) | 500 | Ag4Mn2B24O42 | 10.141 | 18 | −65885.23015 |  | 2.622 | 6.3062 |
| Our DFT code | r2scan+rvv10 (spin) | 500 | Ag4Mn2B24O42 | 10.141 | 18 | −65885.68686 |  | −0.202 | 7.5147 |
